# The insertion of one atom for S192: CaSm5Po4P3

Its self-consistent runs, the preliminary ones and those for corrections included. Energies and band edges depend on the program, functional, cutoff and k-points. VASP's pressures are less well converged than its energies
| Program | Functional | Cutoff (eV) | Cell | Å³/atom | k-points | Energy (eV) | Pressure (GPa) | Largest force (eV/Å) |
| --- | --- | --- | --- | --- | --- | --- | --- | --- |
| VASP | r2scan+rvv10 (4f in the core) | 600 | Ca2Sm10P6Po8He1 | 30.083 | 6 | −880.93813 | 0.035 | 0.1562 |
| VASP | r2scan+rvv10 (spin, 4f in the core) | 600 | Ca2Sm10P6Po8He1 | 30.083 | 6 | −880.93813 | 0.045 | 0.1560 |
| VASP | r2scan+rvv10 (spin, 4f in the core) | 600 | Ca2Sm10P6Po8He1 | 30.083 | 6 | −880.93813 | 0.039 | 0.1560 |
| VASP | r2scan+rvv10 (4f in the core) | 600 | Ca2Sm10P6Po8He1 | 30.112 | 6 | −880.97543 | −0.030 | 0.1937 |
| VASP | r2scan+rvv10 (4f in the core) | 600 | Ca2Sm10P6Po8He1 | 30.091 | 6 | −880.98268 | 0.013 | 0.0374 |
| VASP | r2scan+rvv10 (4f in the core) | 600 | Ca2Sm10P6Po8He1 | 30.074 | 6 | −880.94454 | 0.033 | 0.1673 |
| VASP | r2scan+rvv10 (spin, 4f in the core) | 600 | Ca2Sm10P6Po8He1 | 30.074 | 6 | −880.94453 | 0.044 | 0.1667 |
| VASP | r2scan+rvv10 (spin, 4f in the core) | 600 | Ca2Sm10P6Po8He1 | 30.074 | 6 | −880.94453 | 0.037 | 0.1659 |
| VASP | r2scan+rvv10 (4f in the core) | 600 | Ca2Sm10P6Po8He1 | 30.122 | 6 | −880.97681 | −0.023 | 0.1099 |
| VASP | r2scan+rvv10 (4f in the core) | 600 | Ca2Sm10P6Po8He1 | 30.118 | 6 | −880.97909 | −0.041 | 0.0973 |
| VASP | r2scan+rvv10 (4f in the core) | 600 | Ca2Sm10P6Po8He1 | 30.094 | 6 | −880.98278 | 0.005 | 0.0248 |
| VASP | r2scan+rvv10 (4f in the core) | 600 | Ca2Sm10P6Po8He1 | 29.951 | 6 | −880.84738 | 0.205 | 0.2691 |
| VASP | r2scan+rvv10 (spin, 4f in the core) | 600 | Ca2Sm10P6Po8He1 | 29.951 | 6 | −880.84738 | 0.217 | 0.2699 |
| VASP | r2scan+rvv10 (spin, 4f in the core) | 600 | Ca2Sm10P6Po8He1 | 29.951 | 6 | −880.84738 | 0.213 | 0.2695 |
| VASP | r2scan+rvv10 (4f in the core) | 600 | Ca2Sm10P6Po8He1 | 30.121 | 6 | −880.87977 | 0.067 | 0.2252 |
| VASP | r2scan+rvv10 (4f in the core) | 600 | Ca2Sm10P6Po8He1 | 30.135 | 6 | −880.89532 | 0.059 | 0.0489 |
| VASP | r2scan+rvv10 (4f in the core) | 600 | Ca2Sm10P6Po8He1 | 30.116 | 6 | −880.89516 | 0.001 | 0.0302 |
| VASP | r2scan+rvv10 (4f in the core) | 600 | Ca2Sm10P6Po8He1 | 30.095 | 6 | −880.98311 | 0.011 | 0.0166 |
| VASP | r2scan+rvv10 (4f in the core) | 600 | Ca2Sm10P6Po8He1 | 30.095 | 10 | −881.02323 | −0.005 | 0.0246 |
| VASP | r2scan+rvv10 (4f in the core) | 600 | Ca2Sm10P6Po8 | 31.103 | 6 | −880.96306 | −0.023 | 0.0292 |
| VASP | r2scan+rvv10 (4f in the core) | 600 | Ca2Sm10P6Po8 | 31.101 | 6 | −880.96335 | −0.006 | 0.0152 |
| VASP | r2scan+rvv10 (4f in the core) | 600 | Ca2Sm10P6Po8 | 31.101 | 10 | −881.00377 | −0.013 | 0.0224 |
